# A search for the easiest sulfiding for F1-1: CrGaS3O12

Its self-consistent runs, the preliminary ones and those for corrections included. Energies and band edges depend on the cutoff and k-points, and different programs and functionals share no zero
| Program | Functional | Cutoff (eV) | Cell | Å³/atom | k-points | Energy (eV) | Pressure (GPa) | Largest force (eV/Å) |
| --- | --- | --- | --- | --- | --- | --- | --- | --- |
| VASP | r2scan+rvv10 (spin) | 500 | S2O4 | 20.294 | 12 | −45.03893 |  | 0.1771 |
| VASP | r2scan+rvv10 | 600 | S2O4 | 16.910 | 12 | −45.15052 | −0.044 | 0.0152 |
| VASP | r2scan+rvv10 | 600 | S2O4 | 16.911 | 12 | −45.15011 | 0.001 | 0.0002 |
| VASP | r2scan+rvv10 | 600 | S2O4 | 16.911 | 42 | −45.15017 | −0.020 | 0.0004 |
| VASP | r2scan+rvv10 (spin) | 500 | Cr4S4O20 | 11.253 | 8 | −260.35743 |  | 0.3457 |
| VASP | r2scan+rvv10 (spin) | 600 | Cr4S4O20 | 10.891 | 8 | −260.70029 | 0.052 | 0.0203 |
| VASP | r2scan+rvv10 (spin) | 600 | Cr4S4O20 | 10.891 | 35 | −260.57648 | 0.121 | 0.0376 |
| VASP | r2scan+rvv10 | 500 | Cr4S4O20 | 10.891 | 16 | −255.51256 |  | 0.3279 |
| VASP | r2scan+rvv10 (spin) | 500 | Cr4S4O20 | 10.891 | 16 | −260.32650 |  | 0.1121 |
| VASP | r2scan+rvv10 (spin) | 500 | Cr4S4O20 | 10.891 | 16 | −259.05680 |  | 0.3895 |
| VASP | r2scan+rvv10 (spin) | 500 | Cr4S4O20 | 10.891 | 16 | −260.33361 |  | 0.1230 |
| VASP | r2scan+rvv10 (spin) | 500 | Cr4S4O20 | 10.891 | 16 | −259.04476 |  | 0.3866 |
| VASP | r2scan+rvv10 (spin) | 500 | Cr4S4O20 | 12.428 | 12 | −257.30930 |  | 2.2167 |
| VASP | r2scan+rvv10 (spin) | 500 | Cr4S4O20 | 12.428 | 12 | −255.87574 |  | 2.1833 |
| VASP | r2scan+rvv10 (spin) | 500 | Cr4S4O20 | 12.428 | 12 | −257.30831 |  | 2.2150 |
| VASP | r2scan+rvv10 (spin) | 600 | Cr4S4O20 | 10.891 | 20 | −260.56756 | 0.115 | 0.0754 |
| VASP | r2scan+rvv10 | 600 | S1H2 | 650.000 | 1 | −14.82476 | −0.001 | 0.0001 |
| VASP | r2scan+rvv10 | 600 | O1H2 | 650.000 | 1 | −15.06425 | −0.002 | 0.0013 |
| VASP | r2scan+rvv10 | 600 | O1H2 | 650.000 | 1 | −15.06426 | −0.002 | 0.0012 |
| VASP | r2scan+rvv10 (spin) | 500 | Cr4O6 | 9.773 | 13 | −125.14555 |  | 0.0436 |
| VASP | r2scan+rvv10 (spin) | 600 | Cr4O6 | 9.686 | 10 | −125.20748 | 0.102 | 0.0005 |
| VASP | r2scan+rvv10 | 500 | Cr4O6 | 9.686 | 13 | −117.00098 |  | 1.2994 |
| VASP | r2scan+rvv10 (spin) | 500 | Cr4O6 | 9.686 | 13 | −125.14691 |  | 0.0029 |
| VASP | r2scan+rvv10 (spin) | 500 | Cr4O6 | 9.686 | 13 | −125.13954 |  | 0.4577 |
| VASP | r2scan+rvv10 (spin) | 500 | Cr4O6 | 9.686 | 13 | −125.25606 |  | 0.2017 |
| VASP | r2scan+rvv10 (spin) | 500 | Cr4O6 | 9.686 | 13 | −125.39213 |  | 0.3998 |
| VASP | r2scan+rvv10 (spin) | 500 | Cr8O12 | 9.686 | 16 | −250.62409 |  | 0.5019 |
| VASP | r2scan+rvv10 (spin) | 600 | Cr4O6 | 9.569 | 10 | −125.51719 | 0.011 | 0.0075 |
| VASP | r2scan+rvv10 (spin) | 600 | Cr8O12 | 9.587 | 8 | −250.88161 | 0.011 | 0.0080 |
| VASP | r2scan+rvv10 (spin) | 500 | Ga4O6 | 10.505 | 20 | −99.73095 |  | 0.1002 |
| VASP | r2scan+rvv10 | 600 | Ga4O6 | 10.472 | 13 | −99.74657 | 0.013 | 0.0108 |
| VASP | r2scan+rvv10 | 600 | Ga4O6 | 10.472 | 58 | −99.75149 | 0.035 | 0.0108 |
